# A shear to the peak of the stress for F2-1: Si3Sn2Se9O

Its self-consistent runs, the preliminary ones and those for corrections included. Energies and band edges depend on the cutoff and k-points, and different programs and functionals share no zero. A gap that is reported also takes in k-points off these meshes
| Program | Functional | Cutoff (eV) | Cell | Å³/atom | k-points | Energy (eV) | Band edges on its mesh (eV) | Pressure (GPa) | Largest force (eV/Å) |
| --- | --- | --- | --- | --- | --- | --- | --- | --- | --- |
| Our DFT code | r2scan+rvv10 | 500 | Sn8Si12O4Se36 | 26.769 | 4 | −255425.21688 | 5.2147 7.0594 | 0.000 | 0.0018 |
| Our DFT code | r2scan+rvv10 | 500 | Sn8Si12O4Se36 | 26.769 | 11 | −255425.21908 | 5.2147 6.9900 | 0.000 | 0.0024 |
| Our DFT code | r2scan+rvv10 | 500 | Sn8Si12O4Se36 | 26.769 | 6 | −255425.20736 | 5.2219 7.0298 | 0.002 | 0.0013 |
| Our DFT code | r2scan+rvv10 | 500 | Sn8Si12O4Se36 | 27.036 | 6 | −255425.19108 | 5.0792 6.9117 | −0.225 | 0.0011 |
| Our DFT code | r2scan+rvv10 | 500 | Sn8Si12O4Se36 | 27.036 | 6 | −255425.18576 | 5.1009 6.8931 | −0.288 | 0.0008 |
| Our DFT code | r2scan+rvv10 | 500 | Sn8Si12O4Se36 | 27.036 | 6 | −255425.18551 | 5.1012 6.9097 | −0.221 | 0.0007 |
| Our DFT code | r2scan+rvv10 | 500 | Sn8Si12O4Se36 | 26.772 | 6 | −255425.20763 | 5.2179 7.0288 | −0.000 | 0.0004 |
| Our DFT code | r2scan+rvv10 | 500 | Sn8Si12O4Se36 | 26.782 | 6 | −255425.05027 | 5.2363 7.0154 | 0.021 | 0.0010 |
| Our DFT code | r2scan+rvv10 | 500 | Sn8Si12O4Se36 | 26.808 | 6 | −255425.05048 | 5.2239 7.0039 | −0.001 | 0.0004 |
| Our DFT code | r2scan+rvv10 | 500 | Sn8Si12O4Se36 | 26.855 | 6 | −255424.55080 | 5.2465 6.9149 | 0.029 | 0.0012 |
| Our DFT code | r2scan+rvv10 | 500 | Sn8Si12O4Se36 | 26.881 | 6 | −255424.55028 | 5.2364 6.9020 | 0.000 | 0.0005 |
| Our DFT code | r2scan+rvv10 | 500 | Sn8Si12O4Se36 | 26.955 | 6 | −255423.72764 | 5.2592 6.7738 | 0.021 | 0.0019 |
| Our DFT code | r2scan+rvv10 | 500 | Sn8Si12O4Se36 | 26.964 | 6 | −255423.72112 | 5.2623 6.7646 | −0.003 | 0.0016 |
| Our DFT code | r2scan+rvv10 | 500 | Sn8Si12O4Se36 | 27.048 | 6 | −255422.58087 | 5.2890 6.6009 | −0.001 | 0.0002 |
| Our DFT code | r2scan+rvv10 | 500 | Sn8Si12O4Se36 | 27.020 | 6 | −255422.55742 | 5.3144 6.6025 | 0.001 | 0.0010 |
| Our DFT code | r2scan+rvv10 | 500 | Sn8Si12O4Se36 | 27.074 | 6 | −255421.09323 | 5.3551 6.4237 | −0.008 | 0.0008 |
| Our DFT code | r2scan+rvv10 | 500 | Sn8Si12O4Se36 | 27.024 | 6 | −255421.03542 | 5.3940 6.4290 | −0.005 | 0.0008 |
| Our DFT code | r2scan+rvv10 | 500 | Sn8Si12O4Se36 | 27.019 | 6 | −255419.22978 | 5.4569 6.2664 | −0.048 | 0.0085 |
| Our DFT code | r2scan+rvv10 | 500 | Sn8Si12O4Se36 | 27.019 | 11 | −255419.23013 | 5.4569 6.2665 | −0.047 | 0.0085 |
| Our DFT code | r2scan+rvv10 | 500 | Sn8Si12O4Se36 | 26.888 | 11 | −255419.09490 | 5.5336 6.2992 | −0.023 | 0.0058 |
| Our DFT code | r2scan+rvv10 | 500 | Sn8Si12O4Se36 | 26.838 | 11 | −255419.05033 | 5.5603 6.3134 | −0.000 | 0.0096 |
| Our DFT code | r2scan+rvv10 | 500 | Sn8Si12O4Se36 | 26.614 | 11 | −255416.79638 | 5.6992 6.2787 | −0.120 | 0.0066 |
| Our DFT code | r2scan+rvv10 | 500 | Sn8Si12O4Se36 | 26.396 | 11 | −255416.61983 | 5.8029 6.3595 | 0.000 | 0.0107 |
| Our DFT code | r2scan+rvv10 | 500 | Sn8Si12O4Se36 | 25.889 | 11 | −255414.03092 | 6.1244 6.4124 | 0.104 | 0.0073 |
| Our DFT code | r2scan+rvv10 | 500 | Sn8Si12O4Se36 | 26.267 | 11 | −255414.57415 | 5.8752 6.2348 | −0.174 | 0.0099 |
| Our DFT code | r2scan+rvv10 | 500 | Sn8Si12O4Se36 | 26.080 | 11 | −255414.53353 | 5.9731 6.3246 | 0.008 | 0.0059 |
| Our DFT code | r2scan+rvv10 | 500 | Sn8Si12O4Se36 | 26.625 | 11 | −255417.86458 | 5.6899 6.3149 | 0.030 | 0.0103 |
| Our DFT code | r2scan+rvv10 | 500 | Sn8Si12O4Se36 | 26.671 | 11 | −255417.89257 | 5.6669 6.3009 | −0.005 | 0.0024 |
| Our DFT code | r2scan+rvv10 | 500 | Sn8Si12O4Se36 | 26.240 | 11 | −255415.56456 | 5.8680 6.3398 | −0.006 | 0.0111 |
| Our DFT code | r2scan+rvv10 | 500 | Sn8Si12O4Se36 | 26.176 | 11 | −255415.48702 | 5.8977 6.3687 | 0.017 | 0.0052 |
